# A search for the first reaction for S1: Ca2Sn5I2O6

Its self-consistent runs, the preliminary ones and those for corrections included. Energies and band edges depend on the cutoff and k-points, and different programs and functionals share no zero
| Program | Functional | Cutoff (eV) | Cell | Å³/atom | k-points | Energy (eV) | Pressure (GPa) | Largest force (eV/Å) |
| --- | --- | --- | --- | --- | --- | --- | --- | --- |
| VASP | r2scan+rvv10 (spin) | 500 | Sn3I6 | 40.501 | 7 | −223.63138 |  | 0.0539 |
| VASP | r2scan+rvv10 | 600 | Sn3I6 | 38.610 | 6 | −223.70672 | 0.012 | 0.0155 |
| VASP | r2scan+rvv10 | 600 | Sn3I6 | 38.610 | 20 | −223.69230 | 0.028 | 0.0307 |
| VASP | r2scan+rvv10 (spin) | 500 | Ca4Sn4O12 | 12.385 | 10 | −264.65195 |  | 0.0302 |
| VASP | r2scan+rvv10 | 600 | Ca4Sn4O12 | 12.273 | 8 | −264.67476 | −0.002 | 0.0057 |
| VASP | r2scan+rvv10 | 600 | Ca4Sn4O12 | 12.273 | 24 | −264.67769 | 0.000 | 0.0031 |
| VASP | r2scan+rvv10 (spin) | 500 | Sn5I10 | 43.650 | 4 | −372.75196 |  | 0.0657 |
| VASP | r2scan+rvv10 | 600 | Sn5I10 | 40.912 | 4 | −372.88672 | −0.012 | 0.0028 |
| VASP | r2scan+rvv10 | 600 | Sn5I10 | 40.912 | 8 | −372.89996 | 0.003 | 0.0092 |
| VASP | r2scan+rvv10 | 600 | C1O2 | 650.000 | 1 | −25.19194 | −0.000 | 0.0065 |
| VASP | r2scan+rvv10 | 600 | C1O2 | 650.000 | 1 | −25.19194 | −0.000 | 0.0066 |
| VASP | r2scan+rvv10 (spin) | 500 | C4O8 | 17.268 | 4 | −101.83379 |  | 0.3835 |
| VASP | r2scan+rvv10 | 600 | C4O8 | 13.412 | 4 | −102.13509 | −0.075 | 0.0238 |
| VASP | r2scan+rvv10 | 600 | C4O8 | 13.446 | 4 | −102.13466 | −0.008 | 0.0006 |
| VASP | r2scan+rvv10 | 600 | C4O8 | 13.446 | 15 | −102.13500 | −0.185 | 0.0004 |
| VASP | r2scan+rvv10 (spin) | 500 | C4O8 | 14.733 | 6 | −102.00402 |  | 0.3249 |
| VASP | r2scan+rvv10 | 600 | C4O8 | 13.441 | 4 | −102.13432 | −0.039 | 0.0099 |
| VASP | r2scan+rvv10 | 600 | C4O8 | 13.441 | 15 | −102.13514 | −0.208 | 0.0097 |
| VASP | r2scan+rvv10 (spin) | 500 | C2O4 | 14.759 | 18 | −50.96311 |  | 0.3321 |
| VASP | r2scan+rvv10 | 600 | C2O4 | 13.429 | 15 | −51.01568 | −0.078 | 0.0307 |
| VASP | r2scan+rvv10 | 600 | C2O4 | 13.429 | 60 | −51.01582 | −0.233 | 0.0301 |
| VASP | r2scan+rvv10 (spin) | 500 | Sn2O4 | 12.091 | 15 | −83.33456 |  | 0.0493 |
| VASP | r2scan+rvv10 | 600 | Sn2O4 | 12.034 | 12 | −83.33603 | −0.226 | 0.0032 |
| VASP | r2scan+rvv10 | 600 | Sn2O4 | 12.034 | 42 | −83.34061 | −0.148 | 0.0051 |
